# Searches of neighbouring compositions: Lu3B8Sb5O24

DFT here is VASP in r²SCAN+rVV10. “The potential” is a learned interatomic potential.

LuB2SbO7, as DFT relaxed it:
P-1; a 6.098, b 6.136, c 7.013, α 74.7, β 85.6, γ 69.4
Lu 2i 0.546 0.575 0.244
B 2i 0.334 0.890 0.868
B 2i 0.715 0.789 0.472
Sb 2i 0.882 0.756 0.865
O 2i 0.426 0.307 0.092
O 2i 0.194 0.111 0.418
O 2i 0.196 0.778 0.800
O 2i 0.740 0.069 0.932
O 2i 0.052 0.419 0.847
O 2i 0.332 0.420 0.466
O 2i 0.643 0.904 0.276
Lu has 8 O at 2.19–2.50 Å; B has 3 or 4 O at 1.36–1.52 Å; Sb has 6 O at 1.96–2.03 Å.

The relaxation of LuB2SbO7 on the coarser k-mesh, printed by the script:
step   energy/eV  volume/Å³  force/(eV/Å)  pressure/GPa  cycles
   1  -292.17434    234.834        0.4027          2.66      40
   2  -292.21398    237.154        0.0398        -0.406      18
   3  -292.21314    236.496        0.0153         0.411      13
   4  -292.21382    236.828        0.0079         0.168      16

VASP's OSZICAR for LuB2SbO7, on the final 4×4×4 k-mesh:
       N       E                     dE             d eps       ncg     rms          rms(c)
DAV:   1    -0.585189804751E+03   -0.58519E+03   -0.82919E+02 14208   0.623E+02    0.971E+01
DAV:   2    -0.334800218563E+03    0.25039E+03   -0.51049E+02 14968   0.375E+02    0.445E+01
DAV:   3    -0.305650278707E+03    0.29150E+02   -0.14546E+02 14944   0.243E+02    0.198E+01
DAV:   4    -0.307052626175E+03   -0.14023E+01   -0.47292E+01 14672   0.362E+01    0.174E+01
DAV:   5    -0.305157310456E+03    0.18953E+01   -0.25772E+00 15904   0.198E+01    0.168E+01
DAV:   6    -0.297874826172E+03    0.72825E+01   -0.68333E+00 14480   0.501E+01    0.150E+01
DAV:   7    -0.292564983229E+03    0.53098E+01   -0.11005E+01 15088   0.942E+01    0.112E+01
DAV:   8    -0.292992412693E+03   -0.42743E+00   -0.59317E+00 14336   0.141E+01    0.813E+00
DAV:   9    -0.293080422561E+03   -0.88010E-01   -0.46241E-01 16552   0.763E+00    0.779E+00
DAV:  10    -0.293234424768E+03   -0.15400E+00   -0.16162E-01 14448   0.360E+00    0.813E+00
DAV:  11    -0.292674448103E+03    0.55998E+00   -0.22315E+00 14520   0.269E+01    0.819E+00
DAV:  12    -0.292551691643E+03    0.12276E+00   -0.10123E+00 15136   0.149E+01    0.708E+00
DAV:  13    -0.292422321273E+03    0.12937E+00   -0.44826E-01 16464   0.969E+00    0.595E+00
DAV:  14    -0.292349365228E+03    0.72956E-01   -0.15094E-01 14080   0.116E+01    0.507E+00
DAV:  15    -0.292265786203E+03    0.83579E-01   -0.22786E-01 15896   0.571E+00    0.363E+00
DAV:  16    -0.292268279792E+03   -0.24936E-02   -0.10435E-01 14248   0.175E+00    0.327E+00
DAV:  17    -0.292275224427E+03   -0.69446E-02   -0.58210E-03 16512   0.720E-01    0.338E+00
DAV:  18    -0.292281707167E+03   -0.64827E-02   -0.61562E-03 14240   0.134E+00    0.346E+00
DAV:  19    -0.292266883281E+03    0.14824E-01   -0.23258E-02 13368   0.717E+00    0.286E+00
DAV:  20    -0.292239264184E+03    0.27619E-01   -0.28706E-02 15520   0.196E+00    0.200E+00
DAV:  21    -0.292236732003E+03    0.25322E-02   -0.11784E-02 14448   0.776E-01    0.182E+00
DAV:  22    -0.292236911135E+03   -0.17913E-03   -0.17729E-03 14856   0.342E-01    0.180E+00
DAV:  23    -0.292238598888E+03   -0.16878E-02   -0.69932E-04 12776   0.114E+00    0.186E+00
DAV:  24    -0.292226117346E+03    0.12482E-01   -0.60873E-03 15320   0.123E+00    0.133E+00
DAV:  25    -0.292223107686E+03    0.30097E-02   -0.53208E-03 15744   0.422E-01    0.109E+00
DAV:  26    -0.292223633555E+03   -0.52587E-03   -0.34849E-04 14784   0.161E-01    0.111E+00
DAV:  27    -0.292220312694E+03    0.33209E-02   -0.63285E-04 13048   0.500E-01    0.910E-01
DAV:  28    -0.292215785633E+03    0.45271E-02   -0.71092E-03 16328   0.852E-01    0.478E-01
DAV:  29    -0.292215673107E+03    0.11253E-03   -0.17955E-03 14424   0.199E-01    0.425E-01
DAV:  30    -0.292215729136E+03   -0.56029E-04   -0.67191E-05 11992   0.123E-01    0.429E-01
DAV:  31    -0.292215160894E+03    0.56824E-03   -0.28725E-04 13992   0.430E-01    0.332E-01
DAV:  32    -0.292214389836E+03    0.77106E-03   -0.24157E-03 15960   0.483E-01    0.825E-02
DAV:  33    -0.292214384368E+03    0.54681E-05   -0.51792E-04 15584   0.123E-01    0.480E-02
DAV:  34    -0.292214388083E+03   -0.37147E-05   -0.53521E-06  7360   0.800E-02
   1 F= -.29221439E+03 E0= -.29221439E+03  d E =-.243744E-42

LuSb3O6, as DFT relaxed it:
P21; a 7.912, b 5.442, c 8.272, α 90.0, β 115.7, γ 90.0
Lu 2a 0.880 0.392 0.607
Sb 2a 0.429 0.443 0.649
Sb 2a 0.220 0.966 0.837
Sb 2a 0.811 0.899 0.850
O 2a 0.689 0.250 0.318
O 2a 0.102 0.143 0.605
O 2a 0.009 0.730 0.785
O 2a 0.327 0.082 0.316
O 2a 0.990 0.683 0.116
O 2a 0.306 0.567 0.401
Lu has 7 O at 2.22–2.35 Å; Sb has 3 to 5 O at 1.97–2.35 Å.

The relaxation of LuSb3O6 on the coarser k-mesh, printed by the script:
step   energy/eV  volume/Å³  force/(eV/Å)  pressure/GPa  cycles
   1  -337.15284     320.26        0.5559         3.089      29
   2  -337.13404    326.704        0.5957         1.783      44
   3  -337.18584    324.398        0.1069        -0.402      19
   4  -337.17642    319.256        0.3651        -1.249      23
   5  -337.17032    314.042         0.164        -4.528      31
   6   -337.0202    303.762        0.3179         5.359      64
   7  -337.18582    324.398        0.1069        -0.298      18
   8  -337.18537    317.945        0.1106         0.538      16
   9  -337.19738    321.749        0.0564        -0.142      18
  10  -337.19908     320.26        0.0176         0.295      16
  11  -337.19979    321.497        0.0115        -0.101      16
  12  -337.19969     320.93        0.0031         0.128      15

VASP's OSZICAR for LuSb3O6, on the final 4×3×3 k-mesh:
       N       E                     dE             d eps       ncg     rms          rms(c)
DAV:   1    -0.340048143249E+03   -0.34005E+03   -0.18608E+01  8100   0.695E+01    0.104E+01
DAV:   2    -0.337087829359E+03    0.29603E+01   -0.61633E+00  7815   0.666E+01    0.303E+00
DAV:   3    -0.337153740240E+03   -0.65911E-01   -0.33334E+00  8055   0.212E+01    0.146E+00
DAV:   4    -0.337192743326E+03   -0.39003E-01   -0.81095E-01  7920   0.955E+00    0.740E-01
DAV:   5    -0.337195283801E+03   -0.25405E-02   -0.41757E-02  7875   0.272E+00    0.545E-01
DAV:   6    -0.337197653592E+03   -0.23698E-02   -0.10127E-02  7890   0.296E+00    0.207E-01
DAV:   7    -0.337198675930E+03   -0.10223E-02   -0.16309E-02  8100   0.117E+00    0.903E-02
DAV:   8    -0.337199205604E+03   -0.52967E-03   -0.67672E-03  7425   0.965E-01    0.633E-02
DAV:   9    -0.337199398451E+03   -0.19285E-03   -0.18580E-03  7020   0.435E-01    0.318E-02
DAV:  10    -0.337199499138E+03   -0.10069E-03   -0.95967E-04  6045   0.393E-01    0.181E-02
DAV:  11    -0.337199581649E+03   -0.82511E-04   -0.70556E-04  6525   0.188E-01    0.137E-02
DAV:  12    -0.337199579767E+03    0.18826E-05   -0.12469E-04  5445   0.100E-01    0.396E-03
DAV:  13    -0.337199580283E+03   -0.51575E-06   -0.43678E-05  5400   0.527E-02
   1 F= -.33719958E+03 E0= -.33719958E+03  d E =-.433734E-11

B5SbO9, as DFT relaxed it:
P1; a 4.234, b 4.275, c 8.885, α 76.5, β 79.3, γ 63.7
B 0.025 0.636 0.658
B 0.716 0.867 0.114
B 0.235 0.326 0.402
B 0.849 0.235 0.252
B 0.676 0.324 0.560
Sb 0.477 0.603 0.896
O 0.718 0.535 0.125
O 0.966 0.431 0.803
O 0.563 0.336 0.397
O 0.386 0.595 0.630
O 0.883 0.915 0.216
O 0.982 0.440 0.523
O 0.574 0.090 0.985
O 0.178 0.185 0.296
O 0.766 0.985 0.645
B has 3 or 4 O at 1.33–1.59 Å; Sb has 2 O at 1.95–2.03 Å.

The relaxation of B5SbO9 on the coarser k-mesh, printed by the script:
step   energy/eV  volume/Å³  force/(eV/Å)  pressure/GPa  cycles
   1  -149.27348    139.208        0.5207         1.622      10
   2  -149.29072    139.651        0.0499         0.038      11
   3  -149.29145    139.603        0.0175        -0.134       8

VASP's OSZICAR for B5SbO9, on the final 6×6×3 k-mesh:
       N       E                     dE             d eps       ncg     rms          rms(c)
DAV:   1    -0.149317271587E+03   -0.14932E+03   -0.34886E+00 12140   0.219E+01    0.147E+00
DAV:   2    -0.149292294236E+03    0.24977E-01   -0.15305E-01 11860   0.409E+00    0.880E-01
DAV:   3    -0.149291769589E+03    0.52465E-03   -0.56535E-02 12134   0.180E+00    0.336E-01
DAV:   4    -0.149291429278E+03    0.34031E-03   -0.69686E-03 13066   0.109E+00    0.150E-01
DAV:   5    -0.149291490089E+03   -0.60811E-04   -0.10285E-03 10962   0.270E-01    0.375E-02
DAV:   6    -0.149291481864E+03    0.82249E-05   -0.12202E-04 13320   0.157E-01    0.227E-02
DAV:   7    -0.149291479013E+03    0.28511E-05   -0.28236E-05  9668   0.572E-02
   1 F= -.14929148E+03 E0= -.14929148E+03  d E =-.603440E-30

LuB5O9, as DFT relaxed it:
P1; a 4.419, b 4.510, c 14.849, α 97.2, β 90.7, γ 118.6
Lu 0.027 0.988 0.995
Lu 0.465 0.999 0.497
B 0.776 0.626 0.368
B 0.159 0.419 0.625
B 0.422 0.219 0.225
B 0.869 0.515 0.767
B 0.244 0.582 0.895
B 0.118 0.283 0.367
B 0.716 0.488 0.098
B 0.844 0.765 0.626
B 0.745 0.893 0.226
B 0.223 0.187 0.768
O 0.778 0.817 0.130
O 0.424 0.226 0.126
O 0.909 0.454 0.034
O 0.490 0.682 0.600
O 0.891 0.477 0.585
O 0.085 0.071 0.586
O 0.977 0.629 0.863
O 0.217 0.265 0.867
O 0.483 0.821 0.956
O 0.465 0.385 0.408
O 0.063 0.574 0.393
O 0.865 0.981 0.406
O 0.094 0.184 0.265
O 0.697 0.578 0.268
O 0.482 0.964 0.250
O 0.930 0.831 0.727
O 0.542 0.233 0.742
O 0.137 0.429 0.725
Lu has 6 or 8 O at 2.19–2.52 Å; B has 3 or 4 O at 1.32–1.55 Å.

The relaxation of LuB5O9 on the coarser k-mesh, printed by the script:
step   energy/eV  volume/Å³  force/(eV/Å)  pressure/GPa  cycles
   1  -336.21865    255.072        0.1504         1.559      11
   2   -336.2334    256.464        0.0461        -0.023      14
   3  -336.23381    256.849        0.0386        -0.046      14

VASP's OSZICAR for LuB5O9, on the final 6×6×2 k-mesh:
       N       E                     dE             d eps       ncg     rms          rms(c)
DAV:   1    -0.336258473454E+03   -0.33626E+03   -0.57083E+00 12840   0.175E+01    0.214E+00
DAV:   2    -0.336212769733E+03    0.45704E-01   -0.52421E-01 15152   0.126E+01    0.995E-01
DAV:   3    -0.336219624233E+03   -0.68545E-02   -0.16928E-01 16328   0.491E+00    0.576E-01
DAV:   4    -0.336227551580E+03   -0.79273E-02   -0.76271E-02 15928   0.317E+00    0.377E-01
DAV:   5    -0.336231623085E+03   -0.40715E-02   -0.39317E-02 16672   0.316E+00    0.175E-01
DAV:   6    -0.336232611924E+03   -0.98884E-03   -0.14337E-02 16272   0.133E+00    0.441E-02
DAV:   7    -0.336233948703E+03   -0.13368E-02   -0.12172E-02 13920   0.378E-01    0.544E-02
DAV:   8    -0.336234055022E+03   -0.10632E-03   -0.36544E-04 17400   0.169E-01    0.359E-02
DAV:   9    -0.336234067298E+03   -0.12276E-04   -0.10331E-05  8320   0.137E-01    0.255E-02
DAV:  10    -0.336234086042E+03   -0.18744E-04   -0.64841E-06  7760   0.120E-01    0.154E-02
DAV:  11    -0.336234096613E+03   -0.10571E-04   -0.16067E-05  8120   0.760E-02    0.577E-03
DAV:  12    -0.336234102672E+03   -0.60589E-05   -0.22159E-05  8584   0.436E-02
   1 F= -.33623410E+03 E0= -.33623410E+03  d E =-.124070E-30

Lu2B4O9, as DFT relaxed it:
P-1; a 6.066, b 6.309, c 7.403, α 102.9, β 97.4, γ 102.4
Lu 2i 0.111 0.323 0.640
Lu 2i 0.450 0.910 0.712
B 2i 0.003 0.856 0.808
B 2i 0.264 0.666 0.020
B 2i 0.376 0.642 0.351
B 2i 0.339 0.314 0.071
O 2i 0.069 0.957 0.672
O 2i 0.134 0.714 0.854
O 2i 0.222 0.424 0.958
O 2i 0.219 0.591 0.478
O 2i 0.234 0.737 0.214
O 2i 0.191 0.124 0.121
O 2i 0.416 0.180 0.551
O 2i 0.497 0.206 0.975
O 2i 0.535 0.539 0.748
Lu has 9 or 10 O at 2.21–2.58 Å; B has 3 or 4 O at 1.36–1.55 Å.

The relaxation of Lu2B4O9 on the coarser k-mesh, printed by the script:
step   energy/eV  volume/Å³  force/(eV/Å)  pressure/GPa  cycles
   1  -404.64628    265.899        0.1541        -0.604      19
   2  -404.66128        264        0.0572         0.708      17
   3   -404.6664    264.959        0.0144         0.032      18

VASP's OSZICAR for Lu2B4O9, on the final 4×4×4 k-mesh:
       N       E                     dE             d eps       ncg     rms          rms(c)
DAV:   1    -0.404539584781E+03   -0.40454E+03   -0.48228E+00 13256   0.325E+01    0.186E+00
DAV:   2    -0.404588616007E+03   -0.49031E-01   -0.12832E+00 15184   0.167E+01    0.100E+00
DAV:   3    -0.404639097609E+03   -0.50482E-01   -0.61786E-01 15856   0.669E+00    0.905E-01
DAV:   4    -0.404654683201E+03   -0.15586E-01   -0.17217E-01 15800   0.579E+00    0.557E-01
DAV:   5    -0.404664669261E+03   -0.99861E-02   -0.97303E-02 17056   0.468E+00    0.295E-01
DAV:   6    -0.404666576909E+03   -0.19076E-02   -0.22640E-02 16832   0.320E+00    0.605E-02
DAV:   7    -0.404668948519E+03   -0.23716E-02   -0.25425E-02 15624   0.741E-01    0.114E-01
DAV:   8    -0.404669145364E+03   -0.19685E-03   -0.16072E-03 13840   0.266E-01    0.742E-02
DAV:   9    -0.404669323066E+03   -0.17770E-03   -0.26391E-04 15728   0.359E-01    0.599E-02
DAV:  10    -0.404669437747E+03   -0.11468E-03   -0.26930E-04 14336   0.126E-01    0.387E-02
DAV:  11    -0.404669494795E+03   -0.57048E-04   -0.42556E-05  7872   0.672E-02    0.309E-02
DAV:  12    -0.404669502487E+03   -0.76915E-05   -0.45040E-06  7272   0.143E-01
   1 F= -.40466950E+03 E0= -.40466950E+03  d E =-.148836E-48

LuSb3O9, as DFT relaxed it:
P21/m; a 5.245, b 7.358, c 8.062, α 90.0, β 93.9, γ 90.0
Lu 2e 0.033 0.250 0.434
Sb 2a 0.000 0.000 0.000
Sb 4f 0.469 0.005 0.698
O 2e 0.123 0.250 0.981
O 4f 0.139 0.935 0.778
O 4f 0.259 0.957 0.471
O 2e 0.328 0.250 0.653
O 4f 0.328 0.931 0.111
O 2e 0.403 0.250 0.309
Lu has 8 O at 2.25–2.47 Å; Sb has 6 O at 1.87–2.10 Å.

The relaxation of LuSb3O9 on the coarser k-mesh, printed by the script:
step   energy/eV  volume/Å³  force/(eV/Å)  pressure/GPa  cycles
   1  -383.10505    313.027        0.2259        -2.501      25
   2  -383.10537    307.646        0.0568         1.667      24
   3  -383.12285     309.82        0.0078         0.756      39
   4  -383.12516    311.521        0.0125        -0.379      37
   5  -383.12559    310.946        0.0037        -0.002      20
   6  -383.13277    310.947        0.0047        -0.564      20
   7  -383.13004    309.773        0.0166         0.673      22
   8   -383.1322    310.414        0.0063         0.086      17

VASP's OSZICAR for LuSb3O9, on the final 5×3×3 k-mesh:
       N       E                     dE             d eps       ncg     rms          rms(c)
DAV:   1    -0.383417904937E+03   -0.38342E+03   -0.15662E+01  8624   0.491E+01    0.571E+00
DAV:   2    -0.383166396599E+03    0.25151E+00   -0.42673E+00  9096   0.273E+01    0.350E+00
DAV:   3    -0.383101682073E+03    0.64715E-01   -0.67035E-01  9136   0.147E+01    0.171E+00
DAV:   4    -0.383112102196E+03   -0.10420E-01   -0.32222E-01  8768   0.748E+00    0.731E-01
DAV:   5    -0.383123178991E+03   -0.11077E-01   -0.13680E-01  9584   0.474E+00    0.455E-01
DAV:   6    -0.383129132985E+03   -0.59540E-02   -0.65983E-02  9440   0.193E+00    0.377E-01
DAV:   7    -0.383130811460E+03   -0.16785E-02   -0.17933E-02  8920   0.148E+00    0.344E-01
DAV:   8    -0.383132044720E+03   -0.12333E-02   -0.11292E-02  8576   0.572E-01    0.308E-01
DAV:   9    -0.383132034458E+03    0.10262E-04   -0.44617E-03  7552   0.850E-01    0.706E-02
DAV:  10    -0.383132173959E+03   -0.13950E-03   -0.12818E-03  7744   0.368E-01    0.924E-02
DAV:  11    -0.383132232865E+03   -0.58906E-04   -0.64531E-04  7456   0.152E-01    0.770E-02
DAV:  12    -0.383132252700E+03   -0.19835E-04   -0.20836E-04  6480   0.990E-02    0.881E-02
DAV:  13    -0.383132259212E+03   -0.65117E-05   -0.70678E-05  5976   0.881E-02
   1 F= -.38313226E+03 E0= -.38313226E+03  d E =-.383341E-39

Lu3Sb5O12, as DFT relaxed it:
I-43m; a 10.617, b 10.617, c 10.617, α 90.0, β 90.0, γ 90.0
Lu 12d 0.500 0.250 0.000
Sb 8c 0.261 0.261 0.739
Sb 12e 0.280 0.000 0.000
O 24g 0.342 0.140 0.860
O 24g 0.101 0.603 0.899
Lu has 8 O at 2.20–2.53 Å; Sb has 3 or 4 O at 1.96–2.20 Å.

The relaxation of Lu3Sb5O12 on the coarser k-mesh, printed by the script:
step   energy/eV  volume/Å³  force/(eV/Å)  pressure/GPa  cycles
   1  -712.61214    605.496        0.1722        -0.039      20
   2  -712.59571    593.467        0.1812         0.792      27
   3  -712.63792    602.375        0.0088        -0.114      29
   4  -712.63819    600.155        0.0126        -0.094      26
   5  -712.54118    586.292        0.0407         2.541      24
   6  -712.63599    599.436        0.0083         0.319      19
   7  -712.63619     599.93        0.0077         0.972      23
   8   -712.6379     600.15        0.0093         0.233      25
   9  -712.63804    600.159        0.0119          0.02      30
  10  -712.64817    600.159        0.0267        -6.446      28
  11   -712.4109     579.06        0.2768          1.74      26
  12  -712.48433    582.085        0.0563         8.353      21
  13  -712.43695    603.257         0.838        -3.304      21
  14  -712.58209    596.531         0.477        -0.553      29
  15  -712.61411     594.27        0.2257        -1.327      25
  16  -712.63798    600.159        0.0072        -0.441      26
  17  -712.63153    597.343        0.0263         0.437      18
  18  -712.63499     598.65         0.007        -0.725      21
  19   -712.6333    597.797        0.0203         0.809      27
  20  -712.61877    605.074        0.2574        -1.418      24
  21  -712.63761    600.803        0.0494        -0.718      34
  22  -712.63644    599.459        0.0192        -0.626      26
  23  -712.59678    591.683        0.1066         1.585      23
  24  -712.63122     597.14         0.012         0.548      22
  25  -712.63433    598.215        0.0031        -0.314      25
  26  -712.63258    597.805        0.0048         0.734      26
  27  -712.63303    598.091        0.0019         0.435      22
  28  -712.63423    598.162        0.0035         0.358      23
  29  -712.63429    598.189        0.0013         0.263      23
  30  -712.63429      598.2        0.0022         0.428      24
  31  -712.63442    598.358        0.0154         0.315      24
  32  -712.63455     598.55        0.0067         3.503      18
  33  -712.35452    620.117        0.6901        -0.908      35
  34  -712.59531    608.898        0.2294         0.479      25
  35  -712.61246    607.624         0.155        -0.692      19
  36  -712.34299    586.349        0.8117        -0.236      28
  37  -712.63655     602.19        0.0735         0.498      29
  38  -712.63442    604.107        0.0123        -0.577      17
  39  -712.63591    603.336        0.0213        -0.796      18
  40  -712.62602    598.736        0.1657         0.158      21
  41    -712.636    601.512        0.0675        -0.285      22
  42  -712.63633    601.622        0.0556        -0.687      27
  43  -712.63757     601.38        0.0276         3.592      32
  44  -712.63699    601.647          0.02         0.103      24
  45  -712.64504    601.647        0.0276         -0.42      16
  46  -712.64269    598.388        0.0251         0.108      18

VASP's OSZICAR for Lu3Sb5O12, on the final 3×3×3 k-mesh:
       N       E                     dE             d eps       ncg     rms          rms(c)
DAV:   1    -0.712079144316E+03   -0.71208E+03   -0.53295E+00  3645   0.518E+01    0.235E+00
DAV:   2    -0.712360627994E+03   -0.28148E+00   -0.45116E+00  3885   0.231E+01    0.167E+00
DAV:   3    -0.712615391102E+03   -0.25476E+00   -0.30882E+00  4290   0.714E+00    0.181E+00
DAV:   4    -0.712636657369E+03   -0.21266E-01   -0.31714E-01  4290   0.305E+00    0.152E+00
DAV:   5    -0.712630786300E+03    0.58711E-02   -0.11656E-01  4140   0.407E+00    0.701E-01
DAV:   6    -0.712629174515E+03    0.16118E-02   -0.44267E-02  4125   0.470E+00    0.300E-01
DAV:   7    -0.712637302659E+03   -0.81281E-02   -0.95374E-02  3930   0.200E+00    0.273E-01
DAV:   8    -0.712641445139E+03   -0.41425E-02   -0.44586E-02  4305   0.865E-01    0.271E-01
DAV:   9    -0.712642508065E+03   -0.10629E-02   -0.10100E-02  3855   0.402E-01    0.267E-01
DAV:  10    -0.712642912502E+03   -0.40444E-03   -0.42388E-03  3480   0.257E-01    0.277E-01
DAV:  11    -0.712643333000E+03   -0.42050E-03   -0.46949E-04  3330   0.635E-01    0.234E-01
DAV:  12    -0.712647414357E+03   -0.40814E-02   -0.31519E-03  3840   0.164E+00    0.320E-01
DAV:  13    -0.712658275986E+03   -0.10862E-01   -0.76215E-03  4200   0.211E+00    0.579E-01
DAV:  14    -0.712644730791E+03    0.13545E-01   -0.83225E-03  3990   0.304E+00    0.254E-01
DAV:  15    -0.712641213449E+03    0.35173E-02   -0.58386E-03  4050   0.142E+00    0.144E-01
DAV:  16    -0.712641767237E+03   -0.55379E-03   -0.10841E-02  4050   0.437E-01    0.168E-01
DAV:  17    -0.712641850480E+03   -0.83243E-04   -0.12200E-03  3510   0.150E-01    0.206E-01
DAV:  18    -0.712641758087E+03    0.92392E-04   -0.18025E-04  2940   0.186E-01    0.230E-01
DAV:  19    -0.712641526663E+03    0.23142E-03   -0.30026E-04  3060   0.897E-02    0.286E-01
DAV:  20    -0.712641584509E+03   -0.57846E-04   -0.12613E-04  2970   0.118E-01    0.276E-01
DAV:  21    -0.712641589410E+03   -0.49012E-05   -0.46486E-05  2295   0.597E-02
   1 F= -.71264159E+03 E0= -.71264159E+03  d E =-.105432E-14

B2O3, as DFT relaxed it:
Cmc21; a 7.787, b 4.596, c 4.124, α 90.0, β 90.0, γ 90.0
B 8b 0.664 0.339 0.432
O 4a 0.000 0.750 0.502
O 8b 0.293 0.631 0.580
B has 4 O at 1.38–1.51 Å.

The relaxation of B2O3 on the coarser k-mesh, printed by the script:
step  energy/eV  volume/Å³  force/(eV/Å)  pressure/GPa  cycles
   1  -89.48263      74.31        0.0625        -0.774       8
   2  -89.48444     73.675        0.0291        -0.031       9
   3  -89.48498     73.806        0.0028         0.015       9

VASP's OSZICAR for B2O3, on the final 6×6×6 k-mesh:
       N       E                     dE             d eps       ncg     rms          rms(c)
DAV:   1    -0.894939209150E+02   -0.89494E+02   -0.18401E+00  5272   0.190E+01    0.110E+00
DAV:   2    -0.894844545540E+02    0.94664E-02   -0.88854E-02  6264   0.454E+00    0.586E-01
DAV:   3    -0.894848408069E+02   -0.38625E-03   -0.20104E-02  6680   0.136E+00    0.250E-01
DAV:   4    -0.894852429853E+02   -0.40218E-03   -0.37626E-03  6752   0.135E+00    0.137E-01
DAV:   5    -0.894849180999E+02    0.32489E-03   -0.10006E-03  6608   0.659E-01    0.170E-02
DAV:   6    -0.894849621129E+02   -0.44013E-04   -0.33806E-04  6504   0.132E-01    0.256E-02
DAV:   7    -0.894849564914E+02    0.56215E-05   -0.17008E-05  6088   0.830E-02    0.844E-03
DAV:   8    -0.894849565781E+02   -0.86691E-07   -0.44183E-06  3600   0.267E-02
   1 F= -.89484957E+02 E0= -.89484957E+02  d E =-.512732E-11

The lowest states of the two searches for BSb5O9, in the potential:
group  atoms  Å³/atom  meV/atom
P1        15    16.73       0.0
P1        15    17.25       0.5
P1        15    17.25       0.5
P1        15    16.14       3.2
P1        15    16.01       5.6
P1        30    16.75       5.9
P1        15    16.26       8.6
P1        15    16.83       9.7
P1        15    16.36      10.6
P1        30    17.38      11.9
P1        15    17.68      12.5
P1        15    17.12      13.6

The lowest of them:
P1; a 4.732, b 5.741, c 9.772, α 76.3, β 78.6, γ 80.5
B 0.075 0.608 0.674
Sb 0.361 0.398 0.931
Sb 0.875 0.957 0.075
Sb 0.252 0.063 0.336
Sb 0.588 0.999 0.701
Sb 0.790 0.521 0.434
O 0.103 0.408 0.294
O 0.473 0.104 0.136
O 0.305 0.451 0.719
O 0.905 0.745 0.765
O 0.855 0.191 0.558
O 0.941 0.941 0.277
O 0.607 0.110 0.873
O 0.988 0.276 0.995
O 0.028 0.645 0.536
B has 3 O at 1.37–1.38 Å; Sb has 3 O at 1.94–2.09 Å.

The lowest states of the two searches for B3Sb5O12, in the potential:
group  atoms  Å³/atom  meV/atom
P1        20    14.50       0.0
P1        40    14.57       5.5
P1        20    14.66       6.4
P1        20    14.32       6.5
P1        20    14.67       7.8
P1        20    15.58       7.9
P1        20    14.63      12.9
P1        40    15.45      13.3
P1        40    15.41      13.6
P1        40    15.43      13.9
P1        20    15.73      14.1
P1        20    13.89      15.4

The lowest of them:
P1; a 6.999, b 7.038, c 7.228, α 77.8, β 68.3, γ 61.4
B 0.657 0.299 0.518
B 0.671 0.511 0.192
B 0.213 0.549 0.832
Sb 0.257 0.482 0.216
Sb 0.401 0.062 0.752
Sb 0.194 0.889 0.471
Sb 0.838 0.415 0.771
Sb 0.725 0.897 0.225
O 0.208 0.350 0.885
O 0.706 0.362 0.054
O 0.755 0.401 0.361
O 0.110 0.121 0.716
O 0.530 0.206 0.502
O 0.406 0.637 0.268
O 0.251 0.641 0.956
O 0.764 0.661 0.093
O 0.968 0.728 0.348
O 0.173 0.654 0.660
O 0.684 0.275 0.703
O 0.490 0.858 0.477
B has 3 or 4 O at 1.35–1.55 Å; Sb has 3 O at 1.94–2.11 Å.

The lowest states of the two searches for B5Sb3O12, in the potential:
group  atoms  Å³/atom  meV/atom
P1        20    12.11       0.0
P1        20    12.12       5.5
P1        40    12.85       7.4
P1        40    12.90      10.1
P1        20    11.78      12.9
P1        20    12.58      13.2
P1        20    13.06      18.6
P1        20    12.00      21.0
P1        40    11.81      21.6
P1        20    12.99      22.1
P1        40    13.18      22.9
P1        40    13.39      25.4

The lowest of them:
P1; a 4.339, b 6.479, c 9.273, α 76.5, β 76.7, γ 76.4
B 0.031 0.981 0.899
B 0.930 0.022 0.443
B 0.053 0.200 0.634
B 0.512 0.813 0.415
B 0.620 0.789 0.851
Sb 0.143 0.492 0.333
Sb 0.280 0.485 0.792
Sb 0.346 0.093 0.125
O 0.922 0.062 0.591
O 0.185 0.830 0.415
O 0.004 0.209 0.316
O 0.078 0.179 0.785
O 0.708 0.943 0.902
O 0.618 0.979 0.440
O 0.295 0.801 0.849
O 0.264 0.384 0.008
O 0.031 0.002 0.048
O 0.687 0.620 0.380
O 0.815 0.609 0.810
O 0.154 0.380 0.545
B has 3 or 4 O at 1.34–1.52 Å; Sb has 3 O at 1.93–2.25 Å.

The lowest states of the two searches for B5SbO9, in the potential:
group  atoms  Å³/atom  meV/atom
P1        15     9.28       0.0
P1        15     9.32       0.0
P1        30     9.31       0.9
C2        15     9.28       1.0
C2        30     9.23       5.6
P1        15    10.47       6.1
P1        15    10.47       6.1
P1        15    11.05      13.6
P1        30    10.74      16.1
P1        15    11.19      17.0
P1        15    12.87      18.8
P1        15    11.98      19.4

The lowest of them:
P1; a 4.221, b 4.277, c 8.850, α 76.7, β 79.7, γ 64.0
B 0.028 0.629 0.657
B 0.714 0.870 0.114
B 0.235 0.330 0.402
B 0.844 0.242 0.252
B 0.680 0.319 0.560
Sb 0.479 0.595 0.894
O 0.714 0.539 0.125
O 0.964 0.431 0.804
O 0.563 0.340 0.398
O 0.392 0.584 0.634
O 0.877 0.921 0.218
O 0.984 0.439 0.525
O 0.576 0.091 0.983
O 0.175 0.193 0.295
O 0.773 0.980 0.643
B has 3 or 4 O at 1.33–1.64 Å; Sb has 2 O at 1.94–2.00 Å.

The lowest states of the two searches for BSbO4, in the potential:
group  atoms  Å³/atom  meV/atom
Pnma      24     9.93       0.0
Pnma      24     9.93       0.0
Pccn      24    10.36       2.1
P21/c     24    10.20      12.4
P21/c     24    10.20      12.4
C2/c      24    10.90      13.1
C2/c      24    10.90      13.1
Pnma      24    12.00      18.4
Pnma      24    12.00      18.4
P21       12    11.17      25.5
P21       12    11.17      25.5
Cmcm      12     9.71      26.1

The lowest of them:
Pnma; a 9.245, b 5.612, c 4.592, α 90.0, β 90.0, γ 90.0
B 4c 0.417 0.250 0.104
Sb 4c 0.228 0.250 0.562
O 8d 0.337 0.453 0.266
O 4c 0.065 0.250 0.317
O 4c 0.395 0.250 0.802
B has 4 O at 1.41–1.55 Å; Sb has 6 O at 1.88–2.04 Å.

The lowest states of the two searches for LuSbO3, in the potential:
group    atoms  Å³/atom  meV/atom
P-1         20    15.42       0.0
P-1         20    15.45       1.7
C2          20    15.42       5.7
P2          20    15.44       7.1
R3          20    14.26      12.7
C2/m        10    14.71      15.8
C2/m        10    14.71      15.8
C2/m        10    15.24      26.1
P-1         30    15.08      37.5
Ama2        10    15.59      39.9
P21/c       20    15.17      42.2
P212121     20    16.35      50.0

The lowest of them:
P-1; a 5.330, b 5.368, c 10.986, α 100.5, β 93.2, γ 90.7
Lu 2i 0.223 0.667 0.282
Lu 2i 0.750 0.751 0.499
Sb 2i 0.252 0.324 0.993
Sb 2i 0.724 0.174 0.289
O 2i 0.024 0.559 0.622
O 2i 0.507 0.035 0.624
O 2i 0.511 0.554 0.627
O 2i 0.020 0.042 0.628
O 2i 0.963 0.510 0.117
O 2i 0.561 0.390 0.893
Lu has 6 or 8 O at 2.18–2.33 Å; Sb has 4 O at 1.96–2.24 Å.

The lowest states of the two searches for LuSb3O6, in the potential:
group  atoms  Å³/atom  meV/atom
P21       20    16.01       0.0
P-1       20    16.49       6.8
P1        40    15.75      10.5
P21       20    16.41      11.1
P1        40    15.99      13.9
P1        20    15.80      18.8
P1        60    16.00      18.8
C2/c      20    16.36      21.0
C2/c      20    16.36      21.0
P-1       20    16.24      22.0
P-1       20    16.24      22.0
P1        20    15.94      23.6

The lowest of them:
P21; a 7.885, b 5.436, c 8.254, α 90.0, β 115.1, γ 90.0
Lu 2a 0.880 0.391 0.607
Sb 2a 0.429 0.446 0.647
Sb 2a 0.216 0.967 0.833
Sb 2a 0.811 0.899 0.847
O 2a 0.691 0.250 0.320
O 2a 0.101 0.142 0.603
O 2a 0.008 0.729 0.785
O 2a 0.329 0.083 0.320
O 2a 0.994 0.681 0.120
O 2a 0.307 0.567 0.400
Lu has 7 O at 2.22–2.34 Å; Sb has 3 to 5 O at 1.96–2.41 Å.

The lowest states of the two searches for LuB5O9, in the potential:
group  atoms  Å³/atom  meV/atom
P1        30     8.50       0.0
P21       60     8.59       1.1
P1        30     8.45       2.5
C2        30     8.45       2.7
P1        60     8.56       3.2
P1        30     8.48       3.8
P1        15     9.03       6.1
P1        15     9.37      13.6
P1        15     9.34      22.2
P1        15     8.37      23.1
P1        15     9.57      24.7
P1        15    10.30      25.5

The lowest of them:
P1; a 4.410, b 4.501, c 14.806, α 97.3, β 90.6, γ 118.6
Lu 0.024 0.987 0.995
Lu 0.466 0.001 0.497
B 0.776 0.626 0.368
B 0.159 0.419 0.625
B 0.423 0.220 0.225
B 0.869 0.517 0.767
B 0.243 0.582 0.895
B 0.118 0.282 0.367
B 0.718 0.487 0.098
B 0.844 0.765 0.626
B 0.747 0.892 0.226
B 0.221 0.187 0.768
O 0.781 0.816 0.130
O 0.424 0.226 0.126
O 0.909 0.453 0.034
O 0.490 0.683 0.600
O 0.890 0.477 0.585
O 0.085 0.071 0.586
O 0.976 0.630 0.863
O 0.215 0.265 0.867
O 0.482 0.822 0.956
O 0.465 0.385 0.408
O 0.064 0.575 0.394
O 0.865 0.981 0.406
O 0.095 0.182 0.266
O 0.697 0.578 0.268
O 0.484 0.965 0.251
O 0.930 0.832 0.727
O 0.542 0.234 0.742
O 0.135 0.429 0.725
Lu has 6 or 8 O at 2.18–2.51 Å; B has 3 or 4 O at 1.32–1.54 Å.

The lowest states of the two searches for LuB2Sb3O9, in the potential:
group  atoms  Å³/atom  meV/atom
P1        30    13.26       0.0
P1        30    13.54       4.0
P1        15    13.45       4.1
P1        15    13.02       7.9
P1        15    12.85       8.8
P1        30    14.01       9.1
P1        15    13.86       9.6
P1        30    14.25      12.0
P1        15    13.41      13.2
P1        15    14.52      14.3
P1        15    14.05      16.9
P1        15    13.71      21.9

The lowest of them:
P1; a 5.311, b 6.926, c 11.926, α 84.5, β 78.1, γ 67.9
Lu 0.238 0.341 0.089
Lu 0.593 0.380 0.603
B 0.207 0.558 0.465
B 0.987 0.423 0.376
B 0.674 0.574 0.975
B 0.531 0.390 0.851
Sb 0.350 0.743 0.201
Sb 0.736 0.185 0.263
Sb 0.879 0.927 0.028
Sb 0.813 0.777 0.693
Sb 0.148 0.220 0.815
Sb 0.285 0.996 0.526
O 0.567 0.059 0.152
O 0.477 0.455 0.430
O 0.025 0.609 0.387
O 0.598 0.744 0.046
O 0.518 0.430 0.180
O 0.981 0.363 0.271
O 0.988 0.302 0.473
O 0.072 0.693 0.131
O 0.938 0.434 0.962
O 0.350 0.160 0.635
O 0.047 0.085 0.124
O 0.471 0.568 0.924
O 0.132 0.607 0.580
O 0.913 0.017 0.616
O 0.320 0.434 0.777
O 0.529 0.214 0.925
O 0.791 0.373 0.762
O 0.551 0.733 0.612
Lu has 7 or 8 O at 2.23–2.46 Å; B has 3 or 4 O at 1.34–1.53 Å; Sb has 3 or 4 O at 1.96–2.26 Å.

The lowest states of the two searches for LuBSb4O9, in the potential:
group  atoms  Å³/atom  meV/atom
P1        15    13.50       0.0
P1        15    14.21       4.9
P1        15    14.23       6.6
P1        30    14.37       8.1
P1        15    15.29       9.1
P1        15    14.37      10.4
P1        15    14.16      13.7
P1        15    14.16      15.5
P1        15    14.65      15.8
P1        30    14.13      17.1
P1        30    15.22      17.4
P1        15    14.55      20.3

The lowest of them:
P1; a 5.239, b 6.315, c 6.654, α 81.7, β 71.4, γ 76.8
Lu 0.541 0.893 0.448
B 0.581 0.411 0.513
Sb 0.822 0.095 0.819
Sb 0.315 0.700 0.069
Sb 0.060 0.197 0.231
Sb 0.004 0.567 0.695
O 0.126 0.123 0.512
O 0.753 0.858 0.692
O 0.490 0.933 0.112
O 0.983 0.896 0.231
O 0.655 0.241 0.364
O 0.513 0.310 0.727
O 0.343 0.584 0.465
O 0.802 0.540 0.467
O 0.201 0.798 0.806
Lu has 8 O at 2.20–2.56 Å; B has 4 O at 1.45–1.54 Å; Sb has 3 or 4 O at 1.96–2.29 Å.

The lowest states of the two searches for LuB2SbO7, in the potential:
group  atoms  Å³/atom  meV/atom
P-1       22    10.67       0.0
P-1       22    10.67       0.0
P21       44    10.02       0.4
P21       44    10.02       0.4
P21       22     9.96       2.4
P21       22     9.96       2.4
P21       44    10.03       3.0
P1        44     9.97       3.9
P1        44     9.97       3.9
P21/m     22     9.74       6.1
P21/m     22     9.74       6.1
P21       22    10.38       6.2

The lowest of them:
P-1; a 6.071, b 6.125, c 7.008, α 74.4, β 85.9, γ 69.4
Lu 2i 0.549 0.573 0.244
B 2i 0.333 0.892 0.869
B 2i 0.714 0.789 0.473
Sb 2i 0.881 0.756 0.866
O 2i 0.426 0.306 0.092
O 2i 0.197 0.110 0.416
O 2i 0.193 0.778 0.802
O 2i 0.740 0.068 0.932
O 2i 0.051 0.421 0.849
O 2i 0.334 0.421 0.464
O 2i 0.646 0.901 0.275
Lu has 8 O at 2.18–2.51 Å; B has 3 or 4 O at 1.36–1.52 Å; Sb has 6 O at 1.94–2.02 Å.

The lowest states of the two searches for Lu2B4O9, in the potential:
group    atoms  Å³/atom  meV/atom
C2          30     9.49       0.0
Cc          30     9.90       1.6
I212121     30     9.42       3.0
Cc          30     9.76       3.5
P1          30     9.48       4.7
P1          30     9.88       5.6
P1          15     9.84      11.1
P1          15     9.84      11.1
P1          15     9.93      12.7
P1          30     9.88      14.2
P1          30     9.94      15.4
P1          15     9.93      16.0

The lowest of them:
C2; a 12.655, b 7.232, c 7.593, α 90.0, β 125.0, γ 90.0
Lu 4c 0.215 0.354 0.979
Lu 2b 0.000 0.700 0.500
Lu 2a 0.000 0.721 0.000
B 4c 0.779 0.072 0.371
B 4c 0.971 0.993 0.716
B 4c 0.957 0.327 0.782
B 4c 0.291 0.605 0.707
O 4c 0.009 0.495 0.802
O 4c 0.201 0.582 0.763
O 4c 0.069 0.855 0.810
O 4c 0.889 0.964 0.480
O 4c 0.610 0.466 0.208
O 4c 0.274 0.126 0.838
O 4c 0.773 0.631 0.525
O 4c 0.979 0.185 0.243
O 4c 0.642 0.791 0.196
Lu has 8 O at 2.24–2.68 Å; B has 3 or 4 O at 1.35–1.54 Å.
